# Searches of neighbouring compositions: HfMo3F22

DFT here is VASP in r²SCAN+rVV10. “The potential” is a learned interatomic potential.

HfMoF10, as DFT relaxed it:
P1; a 4.898, b 4.920, c 13.611, α 89.6, β 79.7, γ 90.0
Hf 0.973 0.128 0.512
Hf 0.475 0.628 0.512
Mo 0.057 0.382 0.858
Mo 0.403 0.876 0.165
F 0.618 0.942 0.594
F 0.700 0.314 0.430
F 0.659 0.715 0.069
F 0.145 0.045 0.259
F 0.252 0.308 0.592
F 0.805 0.219 0.956
F 0.751 0.443 0.593
F 0.217 0.543 0.955
F 0.167 0.586 0.168
F 0.637 0.165 0.168
F 0.118 0.810 0.593
F 0.823 0.671 0.855
F 0.893 0.213 0.764
F 0.294 0.093 0.855
F 0.249 0.039 0.067
F 0.563 0.705 0.261
F 0.313 0.553 0.762
F 0.199 0.447 0.430
F 0.332 0.948 0.432
F 0.831 0.813 0.431
Hf has 8 F at 2.09–2.11 Å; Mo has 6 F at 1.83 Å.

The relaxation of HfMoF10 on the coarser k-mesh, printed by the script:
step   energy/eV  volume/Å³  force/(eV/Å)  pressure/GPa  cycles
   1   -282.7607    328.951        0.5194         1.526      11
   2  -282.76705    322.477        0.5442         2.093      10
   3  -282.81234    322.702        0.0246        -0.085      15

VASP's OSZICAR for HfMoF10, on the final 5×5×2 k-mesh:
       N       E                     dE             d eps       ncg     rms          rms(c)
DAV:   1    -0.283058384402E+03   -0.28306E+03   -0.54952E+00  8281   0.186E+01    0.483E+01
DAV:   2    -0.282839018391E+03    0.21937E+00   -0.54740E-01 10408   0.828E+00    0.336E+01
DAV:   3    -0.283157021882E+03   -0.31800E+00   -0.92533E-01 10155   0.944E+00    0.636E+00
DAV:   4    -0.282805269130E+03    0.35175E+00   -0.45722E-01  9984   0.730E+00    0.243E+00
DAV:   5    -0.282812865437E+03   -0.75963E-02   -0.62183E-02  9608   0.151E+00    0.110E+00
DAV:   6    -0.282812816954E+03    0.48483E-04   -0.19068E-03 10272   0.354E-01    0.818E-01
DAV:   7    -0.282812555425E+03    0.26153E-03   -0.55512E-04  9592   0.159E-01    0.416E-01
DAV:   8    -0.282812529922E+03    0.25502E-04   -0.60439E-05  8768   0.872E-02    0.694E-02
DAV:   9    -0.282812502788E+03    0.27134E-04   -0.69025E-06  5232   0.607E-02    0.438E-02
DAV:  10    -0.282812487662E+03    0.15127E-04   -0.66027E-05  8384   0.658E-02    0.150E-02
DAV:  11    -0.282812489993E+03   -0.23312E-05   -0.23046E-05  5888   0.328E-02
   1 F= -.28281249E+03 E0= -.28281249E+03  d E =-.484125E-38

Hf2MoF14, as DFT relaxed it:
P1; a 6.557, b 7.609, c 9.246, α 100.6, β 98.2, γ 90.5
Hf 0.229 0.472 0.571
Hf 0.234 0.010 0.563
Hf 0.710 0.951 0.434
Hf 0.703 0.496 0.453
Mo 0.250 0.840 0.962
Mo 0.817 0.347 0.036
F 0.984 0.807 0.868
F 0.289 0.647 0.054
F 0.876 0.586 0.097
F 0.564 0.395 0.947
F 0.950 0.351 0.879
F 0.689 0.356 0.214
F 0.048 0.291 0.149
F 0.752 0.111 0.973
F 0.117 0.907 0.124
F 0.250 0.956 0.778
F 0.521 0.809 0.941
F 0.343 0.071 0.033
F 0.249 0.618 0.785
F 0.279 0.735 0.552
F 0.936 0.455 0.625
F 0.389 0.942 0.379
F 0.701 0.984 0.233
F 0.681 0.228 0.451
F 0.639 0.683 0.319
F 0.285 0.270 0.695
F 0.549 0.032 0.625
F 0.163 0.214 0.442
F 0.765 0.750 0.573
F 0.996 0.513 0.396
F 0.389 0.455 0.385
F 0.548 0.495 0.636
F 0.007 0.878 0.397
F 0.941 0.069 0.614
Hf has 8 F at 1.91–2.26 Å; Mo has 6 or 7 F at 1.80–2.12 Å.

The relaxation of Hf2MoF14 on the coarser k-mesh, printed by the script:
step   energy/eV  volume/Å³  force/(eV/Å)  pressure/GPa  cycles
   1  -440.82043    457.483         0.549         1.006      10
   2  -440.83223    448.877        0.5616         1.684      16
   3  -440.86869    449.085        0.2846        -0.297      14
   4  -440.87639    449.627        0.1227        -0.211      15
   5  -440.88128    449.645        0.0938         0.036      15
   6  -440.88177    448.454         0.089         0.097      13
   7  -440.88342    448.428        0.0333        -0.005      15

VASP's OSZICAR for Hf2MoF14, on the final 4×3×3 k-mesh:
       N       E                     dE             d eps       ncg     rms          rms(c)
DAV:   1    -0.441232497141E+03   -0.44123E+03   -0.10549E+01  8940   0.228E+01    0.645E+01
DAV:   2    -0.440958810409E+03    0.27369E+00   -0.93278E-01 10133   0.105E+01    0.474E+01
DAV:   3    -0.441747318490E+03   -0.78851E+00   -0.14555E+00 10616   0.110E+01    0.116E+01
DAV:   4    -0.440862263918E+03    0.88505E+00   -0.86816E-01 10268   0.939E+00    0.595E+00
DAV:   5    -0.440888064706E+03   -0.25801E-01   -0.15357E-01 10068   0.212E+00    0.184E+00
DAV:   6    -0.440887326583E+03    0.73812E-03   -0.72646E-03 10452   0.495E-01    0.171E+00
DAV:   7    -0.440887002591E+03    0.32399E-03   -0.88623E-04 10500   0.239E-01    0.296E-01
DAV:   8    -0.440886856216E+03    0.14637E-03   -0.49551E-04 10372   0.200E-01    0.224E-01
DAV:   9    -0.440886879731E+03   -0.23515E-04   -0.20814E-04  9820   0.854E-02    0.759E-02
DAV:  10    -0.440886873720E+03    0.60113E-05   -0.10899E-05  5052   0.449E-02
   1 F= -.44088687E+03 E0= -.44088687E+03  d E =-.365647E-12

HfMo2F16, as DFT relaxed it:
P1; a 5.037, b 9.077, c 12.222, α 68.3, β 89.8, γ 89.4
Hf 0.603 0.909 0.827
Hf 0.103 0.808 0.030
Mo 0.603 0.265 0.116
Mo 0.102 0.080 0.486
Mo 0.102 0.452 0.741
Mo 0.602 0.637 0.371
F 0.932 0.771 0.878
F 0.953 0.908 0.601
F 0.402 0.966 0.483
F 0.940 0.621 0.131
F 0.751 0.809 0.255
F 0.274 0.996 0.878
F 0.250 0.623 0.626
F 0.454 0.206 0.002
F 0.399 0.333 0.743
F 0.252 0.136 0.601
F 0.958 0.017 0.373
F 0.306 0.384 0.114
F 0.432 0.720 0.979
F 0.454 0.094 0.230
F 0.765 0.096 0.726
F 0.302 0.751 0.374
F 0.954 0.279 0.855
F 0.458 0.462 0.483
F 0.902 0.521 0.374
F 0.752 0.438 0.002
F 0.246 0.256 0.373
F 0.900 0.148 0.114
F 0.751 0.321 0.231
F 0.265 0.894 0.131
F 0.441 0.824 0.725
F 0.746 0.701 0.483
F 0.453 0.581 0.255
F 0.251 0.512 0.855
F 0.954 0.396 0.626
F 0.774 0.946 0.979
F 0.805 0.569 0.743
F 0.803 0.197 0.483
Hf has 6 F at 1.88–2.19 Å; Mo has 6 F at 1.83–1.84 Å.

The relaxation of HfMo2F16 on the coarser k-mesh, printed by the script:
step   energy/eV  volume/Å³  force/(eV/Å)  pressure/GPa  cycles
   1  -406.35116    537.336        0.5316         1.901       9
   2  -406.36921     526.66        0.5508         2.296      14
   3  -406.46847    518.933        0.0223        -0.059      14

VASP's OSZICAR for HfMo2F16, on the final 5×3×2 k-mesh:
       N       E                     dE             d eps       ncg     rms          rms(c)
DAV:   1    -0.406554814713E+03   -0.40655E+03   -0.82527E+00  8108   0.201E+01    0.452E+01
DAV:   2    -0.406481241238E+03    0.73573E-01   -0.35633E-01  9672   0.463E+00    0.344E+01
DAV:   3    -0.406548910038E+03   -0.67669E-01   -0.21380E-01 10044   0.333E+00    0.168E+01
DAV:   4    -0.406476442850E+03    0.72467E-01   -0.10078E-01  9696   0.307E+00    0.174E+00
DAV:   5    -0.406474570314E+03    0.18725E-02   -0.12418E-02  9992   0.770E-01    0.155E+00
DAV:   6    -0.406474344628E+03    0.22569E-03   -0.16975E-03  9992   0.280E-01    0.266E-01
DAV:   7    -0.406474287869E+03    0.56759E-04   -0.21978E-04  9192   0.971E-02    0.222E-01
DAV:   8    -0.406474285532E+03    0.23366E-05   -0.48311E-05  6088   0.437E-02
   1 F= -.40647429E+03 E0= -.40647429E+03  d E =-.623095E-30

HfF4, as DFT relaxed it:
P21/c; a 5.517, b 5.539, c 7.885, α 90.0, β 106.6, γ 90.0
Hf 4e 0.788 0.330 0.329
F 4e 0.142 0.341 0.524
F 4e 0.001 0.537 0.206
F 4e 0.476 0.536 0.231
F 4e 0.681 0.247 0.548
Hf has 8 F at 2.02–2.17 Å.

The relaxation of HfF4 on the coarser k-mesh, printed by the script:
step   energy/eV  volume/Å³  force/(eV/Å)  pressure/GPa  cycles
   1  -317.74361      236.2        0.0603        -2.578      10
   2  -317.78345    231.146        0.0228         0.035      10
   3  -317.78389    230.843        0.0048        -0.024      11

VASP's OSZICAR for HfF4, on the final 5×4×3 k-mesh:
       N       E                     dE             d eps       ncg     rms          rms(c)
DAV:   1    -0.317996614694E+03   -0.31800E+03   -0.67439E+00  6606   0.145E+01    0.752E+01
DAV:   2    -0.317800532217E+03    0.19608E+00   -0.50945E-01  7560   0.598E+00    0.498E+01
DAV:   3    -0.317795155669E+03    0.53765E-02   -0.18087E-01  7320   0.185E+00    0.599E+00
DAV:   4    -0.317784492715E+03    0.10663E-01   -0.35782E-02  7440   0.144E+00    0.442E-01
DAV:   5    -0.317784290539E+03    0.20218E-03   -0.33073E-03  7600   0.382E-01    0.761E-01
DAV:   6    -0.317784251450E+03    0.39089E-04   -0.15453E-04  7712   0.999E-02    0.260E-01
DAV:   7    -0.317784228061E+03    0.23389E-04   -0.39529E-06  4080   0.204E-02    0.195E-01
DAV:   8    -0.317784234131E+03   -0.60701E-05   -0.17905E-06  3240   0.140E-02    0.101E-01
DAV:   9    -0.317784230171E+03    0.39607E-05   -0.56732E-07  3200   0.764E-03
   1 F= -.31778423E+03 E0= -.31778423E+03  d E =-.111343E-37

The lowest states of the two searches for HfMo2F16, in the potential:
group  atoms  Å³/atom  meV/atom
C2/c      38    14.14       0.0
P-1       38    14.24       1.7
P-1       38    14.40       3.4
P-1       38    14.76       4.0
P1        38    14.38       4.7
P1        38    14.57       4.8
P1        38    14.52       5.0
P1        38    16.39       7.7
P1        38    15.88       8.6
P1        38    16.69       9.5
C2        38    14.42      12.1
P1        38    15.81      12.2

The lowest of them:
P1; a 5.111, b 9.156, c 12.354, α 68.3, β 89.9, γ 89.6
Hf 0.603 0.908 0.829
Hf 0.103 0.809 0.027
Mo 0.603 0.265 0.116
Mo 0.102 0.080 0.485
Mo 0.103 0.452 0.741
Mo 0.602 0.637 0.372
F 0.929 0.773 0.878
F 0.958 0.911 0.598
F 0.396 0.969 0.482
F 0.948 0.623 0.129
F 0.747 0.807 0.258
F 0.277 0.994 0.878
F 0.249 0.620 0.628
F 0.456 0.207 0.003
F 0.392 0.335 0.742
F 0.246 0.137 0.598
F 0.961 0.018 0.374
F 0.314 0.383 0.114
F 0.429 0.723 0.978
F 0.456 0.097 0.228
F 0.758 0.094 0.728
F 0.308 0.748 0.374
F 0.957 0.282 0.853
F 0.461 0.464 0.482
F 0.896 0.524 0.374
F 0.750 0.435 0.004
F 0.243 0.253 0.374
F 0.892 0.149 0.114
F 0.750 0.321 0.228
F 0.258 0.893 0.129
F 0.447 0.824 0.727
F 0.743 0.699 0.482
F 0.459 0.581 0.258
F 0.249 0.510 0.853
F 0.956 0.396 0.628
F 0.777 0.944 0.978
F 0.813 0.568 0.743
F 0.808 0.194 0.483
Hf has 6 F at 1.88–2.18 Å; Mo has 6 F at 1.81–1.82 Å.

The lowest states of the two searches for HfMoF10, in the potential:
group  atoms  Å³/atom  meV/atom
C2        24    13.71       0.0
C2        24    13.71       0.0
P1        24    13.85       1.2
P1        24    13.86       1.2
P1        24    13.96       2.9
P1        24    14.08       4.0
P1        24    14.08       4.0
P1        24    14.34       4.0
P1        24    14.35       4.0
P-1       48    13.65       6.1
P1        48    13.66       6.1
P-1       48    13.63       6.2

The lowest of them:
P1; a 4.914, b 4.932, c 13.794, α 89.5, β 79.8, γ 90.0
Hf 0.486 0.872 0.488
Hf 0.987 0.372 0.488
Mo 0.916 0.617 0.141
Mo 0.567 0.126 0.835
F 0.213 0.059 0.408
F 0.133 0.685 0.568
F 0.726 0.284 0.930
F 0.405 0.961 0.743
F 0.843 0.691 0.410
F 0.763 0.781 0.046
F 0.342 0.559 0.409
F 0.168 0.457 0.047
F 0.335 0.412 0.834
F 0.801 0.839 0.833
F 0.712 0.190 0.408
F 0.682 0.331 0.143
F 0.662 0.783 0.234
F 0.148 0.902 0.144
F 0.318 0.962 0.931
F 0.818 0.295 0.741
F 0.072 0.447 0.236
F 0.632 0.554 0.568
F 0.764 0.053 0.567
F 0.263 0.185 0.568
Hf has 8 F at 2.09–2.11 Å; Mo has 6 F at 1.82 Å.

The lowest states of the two searches for Hf2Mo3F26, in the potential:
group  atoms  Å³/atom  meV/atom
P1        62    13.55       0.0
P1        62    13.56       0.7
P-1       62    13.79       1.0
P1        62    14.27       2.9
P1        62    14.68       3.0
P1        62    14.60       3.4
P-1       31    14.17      26.1
P1        62    14.48      28.4
P1        62    14.16      29.0
P1        31    14.32      29.8
P1        31    14.26      30.1
P1        31    14.82      30.3

The lowest of them:
P1; a 5.017, b 5.286, c 32.268, α 93.1, β 90.4, γ 100.4
Hf 0.552 0.442 0.471
Hf 0.811 0.798 0.972
Hf 0.307 0.315 0.008
Hf 0.048 0.959 0.507
Mo 0.728 0.800 0.864
Mo 0.469 0.435 0.362
Mo 0.346 0.787 0.622
Mo 0.620 0.228 0.125
Mo 0.098 0.855 0.241
Mo 0.039 0.295 0.742
F 0.136 0.455 0.054
F 0.316 0.700 0.494
F 0.406 0.919 0.133
F 0.621 0.643 0.602
F 0.235 0.145 0.372
F 0.964 0.604 0.842
F 0.684 0.332 0.411
F 0.494 0.507 0.872
F 0.890 0.065 0.108
F 0.060 0.928 0.640
F 0.123 0.477 0.616
F 0.805 0.541 0.114
F 0.598 0.910 0.922
F 0.695 0.229 0.341
F 0.963 0.097 0.874
F 0.171 0.580 0.354
F 0.552 0.105 0.625
F 0.263 0.163 0.222
F 0.868 0.971 0.726
F 0.374 0.709 0.219
F 0.742 0.344 0.771
F 0.275 0.935 0.290
F 0.938 0.543 0.258
F 0.901 0.422 0.696
F 0.820 0.000 0.261
F 0.184 0.180 0.787
F 0.539 0.465 0.956
F 0.833 0.759 0.455
F 0.869 0.088 0.553
F 0.630 0.612 0.025
F 0.497 0.194 0.069
F 0.833 0.215 0.480
F 0.341 0.554 0.420
F 0.940 0.690 0.912
F 0.046 0.983 0.024
F 0.365 0.262 0.523
F 0.090 0.115 0.957
F 0.279 0.111 0.455
F 0.327 0.235 0.711
F 0.335 0.377 0.140
F 0.438 0.956 0.856
F 0.469 0.484 0.306
F 0.703 0.734 0.372
F 0.717 0.839 0.808
F 0.751 0.256 0.178
F 0.435 0.730 0.675
F 0.571 0.053 0.996
F 0.252 0.844 0.567
F 0.792 0.623 0.522
F 0.096 0.574 0.981
F 0.918 0.788 0.191
F 0.216 0.619 0.756
Hf has 7 or 8 F at 1.90–2.15 Å; Mo has 6 or 7 F at 1.80–2.08 Å.

The lowest states of the two searches for Hf2MoF14, in the potential:
group  atoms  Å³/atom  meV/atom
P1        34    13.46       0.0
P1        34    13.51       0.6
P1        34    13.92       2.4
P1        34    14.11       2.7
P1        34    14.08       2.7
C2/m      17    13.48       3.7
P-1       17    13.48       3.7
P-1       34    13.47       3.9
P-1       34    13.17      10.9
P1        34    13.46      12.3
P1        17    12.79      13.9
P1        34    13.76      15.7

The lowest of them:
P1; a 6.581, b 7.631, c 9.359, α 100.5, β 98.0, γ 90.3
Hf 0.231 0.473 0.571
Hf 0.234 0.010 0.564
Hf 0.710 0.952 0.435
Hf 0.706 0.496 0.453
Mo 0.250 0.838 0.957
Mo 0.814 0.347 0.039
F 0.986 0.813 0.868
F 0.287 0.643 0.042
F 0.868 0.584 0.093
F 0.558 0.388 0.957
F 0.932 0.345 0.878
F 0.696 0.359 0.219
F 0.049 0.298 0.146
F 0.754 0.111 0.988
F 0.128 0.899 0.121
F 0.251 0.954 0.775
F 0.518 0.810 0.936
F 0.336 0.068 0.025
F 0.247 0.621 0.781
F 0.276 0.736 0.551
F 0.938 0.455 0.624
F 0.390 0.943 0.383
F 0.698 0.983 0.237
F 0.686 0.229 0.453
F 0.643 0.684 0.323
F 0.285 0.271 0.694
F 0.548 0.031 0.623
F 0.167 0.216 0.445
F 0.766 0.749 0.571
F 0.999 0.513 0.399
F 0.393 0.457 0.388
F 0.549 0.496 0.633
F 0.008 0.884 0.399
F 0.941 0.067 0.613
Hf has 8 F at 1.90–2.24 Å; Mo has 6 or 7 F at 1.79–2.11 Å.

The lowest states of the two searches for Hf3Mo2F24, in the potential:
group  atoms  Å³/atom  meV/atom
P1        58    14.32       0.0
P1        58    15.63       0.1
P1        58    15.15       0.5
P1        58    14.31       0.6
P1        58    15.33       1.6
P1        58    14.23       1.7
P1        58    13.63       2.4
P1        58    14.11       2.7
P1        58    14.11       3.1
P1        58    13.63       3.2
P1        58    13.41       3.5
P1        58    14.73       5.5

The lowest of them:
P1; a 5.052, b 7.912, c 21.052, α 82.5, β 86.9, γ 85.1
Hf 0.327 0.583 0.039
Hf 0.820 0.292 0.985
Hf 0.726 0.903 0.465
Hf 0.250 0.199 0.526
Hf 0.797 0.886 0.997
Hf 0.270 0.592 0.473
Mo 0.597 0.503 0.297
Mo 0.549 0.455 0.705
Mo 0.266 0.036 0.204
Mo 0.056 0.892 0.808
F 0.141 0.353 0.029
F 0.570 0.678 0.520
F 0.537 0.368 0.501
F 0.107 0.813 0.058
F 0.991 0.646 0.981
F 0.214 0.521 0.126
F 0.138 0.145 0.614
F 0.132 0.452 0.555
F 0.934 0.682 0.425
F 0.878 0.000 0.386
F 0.607 0.116 0.948
F 0.974 0.379 0.905
F 0.475 0.851 0.183
F 0.059 0.220 0.227
F 0.351 0.786 0.845
F 0.743 0.996 0.779
F 0.450 0.301 0.308
F 0.725 0.706 0.301
F 0.243 0.565 0.674
F 0.858 0.355 0.738
F 0.155 0.095 0.824
F 0.925 0.688 0.807
F 0.192 0.097 0.120
F 0.342 0.972 0.287
F 0.699 0.659 0.690
F 0.399 0.253 0.719
F 0.895 0.395 0.331
F 0.275 0.608 0.277
F 0.621 0.726 0.071
F 0.720 0.070 0.056
F 0.106 0.377 0.451
F 0.420 0.809 0.420
F 0.514 0.987 0.549
F 0.056 0.784 0.518
F 0.470 0.789 0.967
F 0.070 0.070 0.972
F 0.656 0.405 0.626
F 0.704 0.496 0.216
F 0.890 0.881 0.894
F 0.979 0.910 0.213
F 0.470 0.521 0.385
F 0.433 0.498 0.785
F 0.550 0.166 0.192
F 0.209 0.901 0.730
F 0.512 0.470 0.958
F 0.647 0.403 0.063
F 0.439 0.107 0.445
F 0.934 0.093 0.499
Hf has 7 or 8 F at 1.89–2.23 Å; Mo has 6 F at 1.78–1.95 Å.

The lowest states of the two searches for Hf3MoF18, in the potential:
group  atoms  Å³/atom  meV/atom
P1        44    15.39       0.0
P1        44    15.41       0.1
Pc        44    15.46       0.5
P1        44    15.61       1.1
P1        44    15.61       1.1
P1        44    15.61       1.4
P1        44    13.54       1.8
P1        44    13.61       3.0
P1        44    13.55       4.4
P1        44    13.75       5.0
P1        44    13.53       5.0
P1        44    13.92       7.2

The lowest of them:
P1; a 4.936, b 9.343, c 14.771, α 90.1, β 90.0, γ 96.1
Hf 0.695 0.501 0.583
Hf 0.694 0.501 0.917
Hf 0.194 0.501 0.083
Hf 0.195 0.501 0.416
Hf 0.696 0.500 0.250
Hf 0.196 0.500 0.750
Mo 0.941 0.001 0.844
Mo 0.442 0.001 0.156
F 0.033 0.617 0.312
F 0.403 0.616 0.188
F 0.987 0.385 0.855
F 0.358 0.384 0.645
F 0.487 0.385 0.144
F 0.858 0.384 0.355
F 0.533 0.617 0.688
F 0.903 0.616 0.811
F 0.486 0.384 0.478
F 0.857 0.384 0.021
F 0.534 0.617 0.022
F 0.904 0.618 0.478
F 0.034 0.617 0.978
F 0.404 0.618 0.521
F 0.986 0.384 0.521
F 0.357 0.384 0.978
F 0.533 0.617 0.355
F 0.903 0.616 0.145
F 0.488 0.384 0.811
F 0.857 0.384 0.688
F 0.988 0.384 0.188
F 0.357 0.384 0.312
F 0.033 0.617 0.645
F 0.403 0.616 0.855
F 0.119 0.089 0.940
F 0.762 0.912 0.749
F 0.262 0.913 0.251
F 0.621 0.088 0.060
F 0.772 0.866 0.920
F 0.220 0.891 0.829
F 0.610 0.135 0.233
F 0.166 0.112 0.140
F 0.109 0.134 0.767
F 0.664 0.112 0.860
F 0.274 0.866 0.080
F 0.720 0.891 0.172
Hf has 8 F at 2.09–2.11 Å; Mo has 6 F at 1.81–1.82 Å.
